# A search under pressure: Sr3Y13Al4

DFT here is VASP in r²SCAN+rVV10.

S84 at 9 GPa, as DFT relaxed it:
Pma2; a 6.802, b 3.402, c 45.340, α 90.0, β 90.0, γ 90.0
Sr 2b 0.500 0.500 0.459
Sr 2c 0.750 0.849 0.392
Sr 2b 0.500 0.500 0.325
Y 2c 0.750 0.000 0.997
Y 2c 0.750 0.000 0.917
Y 2b 0.500 0.500 0.863
Y 2c 0.750 0.000 0.811
Y 2b 0.500 0.500 0.758
Y 2b 0.500 0.500 0.677
Y 2c 0.250 0.008 0.623
Y 2b 0.500 0.500 0.571
Y 2c 0.250 0.967 0.519
Y 2c 0.750 0.001 0.263
Y 2c 0.750 0.000 0.184
Y 2b 0.500 0.500 0.130
Y 2c 0.750 0.000 0.077
Al 2b 0.500 0.500 0.957
Al 2c 0.750 0.000 0.717
Al 2b 0.500 0.500 0.224
Al 2b 0.500 0.500 0.037
Sr has 8 or 10 neighbours at 3.40–3.70 Å; Y has 12 to 14 neighbours at 3.00–3.70 Å; Al has 8 neighbours at 3.00–3.02 Å.

VASP's OSZICAR for S84 at 9 GPa, and the stress from its OUTCAR, to which the script adds a correction for the finite basis (the Pulay stress):
       N       E                     dE             d eps       ncg     rms          rms(c)
DAV:   1     0.226271525224E+04    0.22627E+04   -0.19414E+05  8640   0.168E+03
DAV:   2    -0.478980537711E+03   -0.27417E+04   -0.26334E+04  9660   0.420E+02
DAV:   3    -0.783018243985E+03   -0.30404E+03   -0.29185E+03 13125   0.930E+01
DAV:   4    -0.830586766259E+03   -0.47569E+02   -0.46779E+02 13680   0.270E+01
DAV:   5    -0.833771350872E+03   -0.31846E+01   -0.31739E+01 13035   0.738E+00
DAV:   6    -0.833886068600E+03   -0.11472E+00   -0.11459E+00 13365   0.132E+00    0.129E+02
DAV:   7    -0.720863958829E+03    0.11302E+03   -0.18983E+02 12690   0.174E+01    0.173E+02
DAV:   8    -0.709882817281E+03    0.10981E+02   -0.18951E+01 11370   0.588E+00    0.162E+02
DAV:   9    -0.712989449912E+03   -0.31066E+01   -0.10658E+00 12000   0.128E+00    0.165E+02
DAV:  10    -0.713047176108E+03   -0.57726E-01   -0.21302E+01 11880   0.334E+00    0.159E+02
DAV:  11    -0.718019891611E+03   -0.49727E+01   -0.10210E+02 11925   0.713E+00    0.146E+02
DAV:  12    -0.704058778460E+03    0.13961E+02   -0.13948E+02 11475   0.115E+01    0.101E+02
DAV:  13    -0.707848313296E+03   -0.37895E+01   -0.53699E+01 11295   0.929E+00    0.995E+01
DAV:  14    -0.705800890645E+03    0.20474E+01   -0.72307E+00 11325   0.358E+00    0.101E+02
DAV:  15    -0.700711814373E+03    0.50891E+01   -0.10230E+01 11565   0.236E+00    0.836E+01
DAV:  16    -0.699947293037E+03    0.76452E+00   -0.79362E-01 11535   0.139E+00    0.828E+01
DAV:  17    -0.696464920756E+03    0.34824E+01   -0.35071E+00 10830   0.238E+00    0.747E+01
DAV:  18    -0.692674352067E+03    0.37906E+01   -0.78549E+00 10830   0.374E+00    0.540E+01
DAV:  19    -0.692750320440E+03   -0.75968E-01   -0.79186E-01 11685   0.139E+00    0.494E+01
DAV:  20    -0.692318313497E+03    0.43201E+00   -0.65224E-01 10950   0.117E+00    0.432E+01
DAV:  21    -0.692241546802E+03    0.76767E-01   -0.24090E-01 11640   0.866E-01    0.390E+01
DAV:  22    -0.692238446005E+03    0.31008E-02   -0.10039E-01 11205   0.516E-01    0.377E+01
DAV:  23    -0.692062616853E+03    0.17583E+00   -0.17761E-01 11265   0.713E-01    0.335E+01
DAV:  24    -0.691919570535E+03    0.14305E+00   -0.22964E-01 11250   0.912E-01    0.268E+01
DAV:  25    -0.691915990594E+03    0.35799E-02   -0.46495E-02 11550   0.373E-01    0.249E+01
DAV:  26    -0.691840560976E+03    0.75430E-01   -0.67302E-02 11235   0.325E-01    0.219E+01
DAV:  27    -0.691782618226E+03    0.57943E-01   -0.89408E-02 11070   0.428E-01    0.179E+01
DAV:  28    -0.691791184065E+03   -0.85658E-02   -0.10491E-02 11415   0.203E-01    0.174E+01
DAV:  29    -0.691767671427E+03    0.23513E-01   -0.16483E-02 10695   0.172E-01    0.155E+01
DAV:  30    -0.691749140474E+03    0.18531E-01   -0.27883E-02 11250   0.257E-01    0.134E+01
DAV:  31    -0.691734510066E+03    0.14630E-01   -0.65367E-02 10350   0.436E-01    0.853E+00
DAV:  32    -0.691732361527E+03    0.21485E-02   -0.18229E-02 11685   0.211E-01    0.704E+00
DAV:  33    -0.691728595655E+03    0.37659E-02   -0.71081E-03 11370   0.140E-01    0.654E+00
DAV:  34    -0.691722354192E+03    0.62415E-02   -0.16689E-02 11130   0.191E-01    0.429E+00
DAV:  35    -0.691722643272E+03   -0.28908E-03   -0.33251E-03 11670   0.112E-01    0.358E+00
DAV:  36    -0.691720751342E+03    0.18919E-02   -0.10388E-02 10425   0.173E-01    0.155E+00
DAV:  37    -0.691720844071E+03   -0.92729E-04   -0.43307E-03 11205   0.109E-01    0.540E-01
DAV:  38    -0.691720907147E+03   -0.63075E-04   -0.42984E-04 12915   0.399E-02    0.404E-01
DAV:  39    -0.691720931458E+03   -0.24312E-04   -0.28977E-04 10695   0.388E-02    0.624E-01
DAV:  40    -0.691720857421E+03    0.74038E-04   -0.97634E-04 10995   0.493E-02    0.148E-01
DAV:  41    -0.691720887267E+03   -0.29846E-04   -0.10664E-04 11025   0.199E-02    0.150E-01
DAV:  42    -0.691720892716E+03   -0.54493E-05   -0.45837E-05  6885   0.113E-02
   1 F= -.69172089E+03 E0= -.69162616E+03  d E =-.189459E+00
  in kB      89.97380    90.07389    89.90397     0.00000     0.00000     0.00000
  external pressure =       89.98 kB  Pullay stress =        0.00 kB

S103 at 9 GPa, as DFT relaxed it:
Aem2; a 3.392, b 6.813, c 90.830, α 90.0, β 90.0, γ 90.0
Sr 4b 0.500 0.500 0.494
Sr 4c 0.816 0.250 0.027
Sr 4b 0.500 0.000 0.060
Y 4b 0.500 0.500 0.251
Y 4b 0.500 0.500 0.291
Y 4c 0.000 0.750 0.318
Y 4b 0.500 0.500 0.344
Y 4c 0.001 0.750 0.371
Y 4c 0.998 0.750 0.411
Y 4b 0.500 0.500 0.438
Y 4c 0.015 0.750 0.463
Y 4c 0.011 0.250 0.091
Y 4b 0.500 0.000 0.118
Y 4b 0.500 0.000 0.158
Y 4c 0.000 0.250 0.185
Y 4b 0.500 0.000 0.212
Al 4c 0.000 0.750 0.271
Al 4b 0.500 0.500 0.391
Al 4c 0.000 0.250 0.138
Al 4c 0.000 0.250 0.231
Sr has 10 neighbours at 3.39–4.02 Å; Y has 12 to 14 neighbours at 3.00–3.68 Å; Al has 8 neighbours at 3.00–3.02 Å.

VASP's OSZICAR for S103 at 9 GPa, and the stress from its OUTCAR, to which the script adds a correction for the finite basis (the Pulay stress):
       N       E                     dE             d eps       ncg     rms          rms(c)
DAV:   1    -0.170135755810E+04   -0.17014E+04   -0.61436E+03 13416   0.977E+01    0.163E+02
DAV:   2    -0.926106447218E+03    0.77525E+03   -0.12224E+03 12592   0.426E+01    0.128E+02
DAV:   3    -0.685976325581E+03    0.24013E+03   -0.10812E+03 12464   0.284E+01    0.860E+01
DAV:   4    -0.687241474251E+03   -0.12651E+01   -0.69426E+02 11488   0.199E+01    0.111E+02
DAV:   5    -0.690678991029E+03   -0.34375E+01   -0.26069E+02 11488   0.169E+01    0.349E+01
DAV:   6    -0.692136138416E+03   -0.14571E+01   -0.52295E+01 11312   0.845E+00    0.553E+01
DAV:   7    -0.692479538551E+03   -0.34340E+00   -0.10563E+01 10928   0.460E+00    0.426E+01
DAV:   8    -0.697777599965E+03   -0.52981E+01   -0.25379E+01 11056   0.616E+00    0.381E+01
DAV:   9    -0.692764485834E+03    0.50131E+01   -0.28178E+01 11440   0.557E+00    0.308E+01
DAV:  10    -0.691520567810E+03    0.12439E+01   -0.69712E+00 10728   0.341E+00    0.457E+00
DAV:  11    -0.691772874867E+03   -0.25231E+00   -0.11924E+00 10760   0.164E+00    0.722E+00
DAV:  12    -0.691719255583E+03    0.53619E-01   -0.15309E-01 10560   0.679E-01    0.529E+00
DAV:  13    -0.691677063635E+03    0.42192E-01   -0.14593E-01 11024   0.511E-01    0.225E+00
DAV:  14    -0.691699390623E+03   -0.22327E-01   -0.70211E-02 10760   0.422E-01    0.336E+00
DAV:  15    -0.691679774465E+03    0.19616E-01   -0.16872E-01 11200   0.467E-01    0.125E+00
DAV:  16    -0.691678622438E+03    0.11520E-02   -0.13925E-02 10120   0.203E-01    0.608E-01
DAV:  17    -0.691681793050E+03   -0.31706E-02   -0.68500E-03 10640   0.109E-01    0.120E+00
DAV:  18    -0.691678409262E+03    0.33838E-02   -0.46276E-03 10624   0.126E-01    0.629E-01
DAV:  19    -0.691677738521E+03    0.67074E-03   -0.45048E-03 10904   0.921E-02    0.171E-01
DAV:  20    -0.691677859994E+03   -0.12147E-03   -0.41653E-04 10464   0.421E-02    0.193E-01
DAV:  21    -0.691677844783E+03    0.15211E-04   -0.34454E-05  7472   0.982E-03    0.161E-01
DAV:  22    -0.691677858069E+03   -0.13286E-04   -0.10232E-05  5240   0.610E-03    0.159E-01
DAV:  23    -0.691677809907E+03    0.48162E-04   -0.14034E-04  6936   0.182E-02    0.338E-02
DAV:  24    -0.691677814348E+03   -0.44406E-05   -0.14062E-05  5560   0.795E-03
   1 F= -.69167781E+03 E0= -.69158665E+03  d E =-.182332E+00
  in kB      91.42399    88.74513    90.29062     0.00000     0.00000     0.00000
  external pressure =       90.15 kB  Pullay stress =        0.00 kB

S2 at 9 GPa, as DFT relaxed it:
Cm; a 11.962, b 3.576, c 24.730, α 90.0, β 93.7, γ 90.0
Sr 2a 0.421 0.000 0.241
Sr 2a 0.141 0.000 0.162
Sr 2a 0.194 0.500 0.299
Y 2a 0.252 0.000 0.415
Y 2a 0.120 0.000 0.691
Y 2a 0.377 0.500 0.114
Y 2a 0.500 0.500 0.836
Y 2a 0.481 0.500 0.373
Y 2a 0.467 0.000 0.603
Y 2a 0.218 0.000 0.031
Y 2a 0.154 0.500 0.925
Y 2a 0.184 0.000 0.551
Y 2a 0.434 0.500 0.975
Y 2a 0.403 0.500 0.498
Y 2a 0.394 0.000 0.728
Y 2a 0.225 0.500 0.799
Al 2a 0.336 0.000 0.887
Al 2a 0.283 0.500 0.639
Al 2a 0.035 0.500 0.062
Al 2a 0.084 0.500 0.462
Sr has 12 or 13 neighbours at 3.25–3.84 Å; Y has 12 to 14 neighbours at 2.96–3.96 Å; Al has 8 neighbours at 2.96–3.25 Å.

VASP's OSZICAR for S2 at 9 GPa, and the stress from its OUTCAR, to which the script adds a correction for the finite basis (the Pulay stress):
DAV:   5    -0.429991552267E+03    0.96752E+03   -0.31710E+03 21675   0.874E+01    0.138E+02
DAV:   6    -0.627070870041E+03   -0.19708E+03   -0.38524E+03 24195   0.102E+02    0.133E+02
DAV:   7    -0.353275084881E+03    0.27380E+03   -0.18586E+03 22320   0.457E+01    0.931E+01
DAV:   8    -0.352655438467E+03    0.61965E+00   -0.42083E+02 20295   0.310E+01    0.743E+01
DAV:   9    -0.350697077973E+03    0.19584E+01   -0.77385E+01 20010   0.127E+01    0.821E+01
DAV:  10    -0.357658324703E+03   -0.69612E+01   -0.17828E+01 19095   0.676E+00    0.897E+01
DAV:  11    -0.356846777028E+03    0.81155E+00   -0.14674E+00 19410   0.242E+00    0.909E+01
DAV:  12    -0.357131482010E+03   -0.28470E+00   -0.11230E-01 19800   0.665E-01    0.913E+01
DAV:  13    -0.354850415913E+03    0.22811E+01   -0.10501E+00 20580   0.127E+00    0.837E+01
DAV:  14    -0.352574937232E+03    0.22755E+01   -0.25210E+01 20325   0.702E+00    0.550E+01
DAV:  15    -0.354667527593E+03   -0.20926E+01   -0.14123E+01 19635   0.692E+00    0.568E+01
DAV:  16    -0.352945956680E+03    0.17216E+01   -0.20531E+00 19680   0.297E+00    0.538E+01
DAV:  17    -0.354869622137E+03   -0.19237E+01   -0.20589E+00 18675   0.247E+00    0.574E+01
DAV:  18    -0.350449286197E+03    0.44203E+01   -0.78868E+00 19860   0.343E+00    0.457E+01
DAV:  19    -0.347754672067E+03    0.26946E+01   -0.44672E+00 19200   0.305E+00    0.352E+01
DAV:  20    -0.348182535900E+03   -0.42786E+00   -0.37024E-01 18990   0.138E+00    0.371E+01
DAV:  21    -0.348644725395E+03   -0.46219E+00   -0.16573E-01 19035   0.621E-01    0.391E+01
DAV:  22    -0.348539522748E+03    0.10520E+00   -0.28931E-02 18675   0.317E-01    0.390E+01
DAV:  23    -0.347862164018E+03    0.67736E+00   -0.65513E-01 17730   0.125E+00    0.338E+01
DAV:  24    -0.347472860100E+03    0.38930E+00   -0.58710E+00 20115   0.354E+00    0.289E+01
DAV:  25    -0.347331809858E+03    0.14105E+00   -0.39264E-01 18045   0.148E+00    0.268E+01
DAV:  26    -0.347249612693E+03    0.82197E-01   -0.49738E-02 19215   0.561E-01    0.260E+01
DAV:  27    -0.347093868467E+03    0.15574E+00   -0.28204E-01 19125   0.872E-01    0.242E+01
DAV:  28    -0.346900530896E+03    0.19334E+00   -0.23610E-01 18945   0.102E+00    0.220E+01
DAV:  29    -0.346815708965E+03    0.84822E-01   -0.32661E-01 20175   0.127E+00    0.210E+01
DAV:  30    -0.346692813650E+03    0.12290E+00   -0.84045E-02 19485   0.820E-01    0.189E+01
DAV:  31    -0.346708561316E+03   -0.15748E-01   -0.69967E-03 19275   0.212E-01    0.190E+01
DAV:  32    -0.346699139266E+03    0.94220E-02   -0.20660E-03 20445   0.989E-02    0.189E+01
DAV:  33    -0.346509086161E+03    0.19005E+00   -0.27819E-01 19890   0.130E+00    0.151E+01
DAV:  34    -0.346424447638E+03    0.84639E-01   -0.20618E-01 19335   0.137E+00    0.124E+01
DAV:  35    -0.346429699786E+03   -0.52521E-02   -0.22672E-02 18825   0.368E-01    0.126E+01
DAV:  36    -0.346421394085E+03    0.83057E-02   -0.22937E-03 21165   0.136E-01    0.123E+01
DAV:  37    -0.346362308342E+03    0.59086E-01   -0.61564E-02 16890   0.632E-01    0.112E+01
DAV:  38    -0.346285884787E+03    0.76424E-01   -0.16993E-01 18945   0.134E+00    0.875E+00
DAV:  39    -0.346285219024E+03    0.66576E-03   -0.34818E-02 20235   0.493E-01    0.849E+00
DAV:  40    -0.346286897039E+03   -0.16780E-02   -0.61224E-03 18990   0.190E-01    0.846E+00
DAV:  41    -0.346280884511E+03    0.60125E-02   -0.97998E-03 17265   0.295E-01    0.709E+00
DAV:  42    -0.346277471306E+03    0.34132E-02   -0.55791E-02 17340   0.476E-01    0.573E+00
DAV:  43    -0.346280327092E+03   -0.28558E-02   -0.45851E-03 18960   0.213E-01    0.571E+00
DAV:  44    -0.346279379824E+03    0.94727E-03   -0.52718E-04 20100   0.628E-02    0.558E+00
DAV:  45    -0.346279319999E+03    0.59825E-04   -0.41240E-03 17805   0.186E-01    0.507E+00
DAV:  46    -0.346272885452E+03    0.64345E-02   -0.90388E-03 19065   0.370E-01    0.358E+00
DAV:  47    -0.346327092456E+03   -0.54207E-01   -0.43047E-01 19755   0.181E+00    0.578E+00
DAV:  48    -0.346308081182E+03    0.19011E-01   -0.46078E-02 18555   0.584E-01    0.504E+00
DAV:  49    -0.346289031920E+03    0.19049E-01   -0.13949E-02 20070   0.279E-01    0.407E+00
DAV:  50    -0.346259014702E+03    0.30017E-01   -0.92219E-02 18165   0.735E-01    0.188E+00
DAV:  51    -0.346261226443E+03   -0.22117E-02   -0.12680E-02 19275   0.309E-01    0.181E+00
DAV:  52    -0.346260096901E+03    0.11295E-02   -0.51853E-03 20475   0.188E-01    0.179E+00
DAV:  53    -0.346260053767E+03    0.43134E-04   -0.80744E-04 18750   0.907E-02    0.168E+00
DAV:  54    -0.346259552470E+03    0.50130E-03   -0.48611E-04 18450   0.833E-02    0.142E+00
DAV:  55    -0.346259120855E+03    0.43161E-03   -0.91766E-04 19110   0.108E-01    0.105E+00
DAV:  56    -0.346258723692E+03    0.39716E-03   -0.49006E-04 18780   0.801E-02    0.738E-01
DAV:  57    -0.346258830217E+03   -0.10652E-03   -0.11004E-03 18975   0.123E-01    0.918E-01
DAV:  58    -0.346258602970E+03    0.22725E-03   -0.48126E-04 19230   0.866E-02    0.650E-01
DAV:  59    -0.346258430654E+03    0.17232E-03   -0.27486E-04 17775   0.555E-02    0.453E-01
DAV:  60    -0.346258297221E+03    0.13343E-03   -0.27044E-04 18540   0.742E-02    0.213E-01
DAV:  61    -0.346258279818E+03    0.17402E-04   -0.11574E-04 19950   0.322E-02    0.163E-01
DAV:  62    -0.346258267359E+03    0.12459E-04   -0.49984E-05 17310   0.319E-02    0.118E-01
DAV:  63    -0.346258262225E+03    0.51336E-05   -0.28769E-05 16095   0.167E-02
   1 F= -.34625826E+03 E0= -.34620915E+03  d E =-.982293E-01
  in kB      89.91920    90.15549    88.75392     0.00000     0.00000     0.21076
  external pressure =       89.61 kB  Pullay stress =        0.00 kB

Y2Al at 9 GPa, as DFT relaxed it:
Pnma; a 6.261, b 4.922, c 9.093, α 90.0, β 90.0, γ 90.0
Y 4c 0.690 0.250 0.926
Y 4c 0.529 0.250 0.291
Al 4c 0.210 0.250 0.897
Y has 11 or 12 neighbours at 2.94–3.68 Å; Al has 10 neighbours at 2.94–3.41 Å.

VASP's OSZICAR for Y2Al at 9 GPa, and the stress from its OUTCAR, to which the script adds a correction for the finite basis (the Pulay stress):
       N       E                     dE             d eps       ncg     rms          rms(c)
DAV:   1    -0.190411593037E+03   -0.19041E+03   -0.29951E+00  6796   0.823E+00    0.546E+00
DAV:   2    -0.190429988292E+03   -0.18395E-01   -0.16115E-01  9160   0.116E+00    0.478E+00
DAV:   3    -0.190436456399E+03   -0.64681E-02   -0.56479E-02  7384   0.785E-01    0.943E-01
DAV:   4    -0.190435453574E+03    0.10028E-02   -0.88831E-03  7168   0.260E-01    0.242E-01
DAV:   5    -0.190435400837E+03    0.52738E-04   -0.48947E-04  8148   0.731E-02    0.104E-01
DAV:   6    -0.190435438643E+03   -0.37806E-04   -0.63329E-05  8372   0.295E-02    0.956E-02
DAV:   7    -0.190435411059E+03    0.27583E-04   -0.14555E-05  6512   0.166E-02    0.231E-02
DAV:   8    -0.190435415845E+03   -0.47859E-05   -0.15972E-06  4092   0.592E-03    0.201E-03
DAV:   9    -0.190435414824E+03    0.10210E-05   -0.41918E-07  3940   0.255E-03
   1 F= -.19043541E+03 E0= -.19041396E+03  d E =-.429041E-01
  in kB      90.20204    90.34806    90.45522     0.00000     0.00000     0.00000
  external pressure =       90.34 kB  Pullay stress =        0.00 kB

Y at 9 GPa, as DFT relaxed it:
R-3m; a 3.421, b 3.421, c 24.505, α 90.0, β 90.0, γ 120.0
Y 3a 0.000 0.000 0.000
Y 6c 0.000 0.000 0.778
Y has 12 neighbours at 3.36–3.42 Å.

VASP's OSZICAR for Y at 9 GPa, and the stress from its OUTCAR, to which the script adds a correction for the finite basis (the Pulay stress):
       N       E                     dE             d eps       ncg     rms          rms(c)
DAV:   1    -0.599008109913E+02   -0.59901E+02   -0.13525E+00 10452   0.754E+00    0.763E+00
DAV:   2    -0.599568369042E+02   -0.56026E-01   -0.23005E+00  9904   0.576E+00    0.108E+01
DAV:   3    -0.596859289840E+02    0.27091E+00   -0.49873E-01  9886   0.287E+00    0.172E+00
DAV:   4    -0.597027019440E+02   -0.16773E-01   -0.34225E-02  9902   0.106E+00    0.995E-01
DAV:   5    -0.597017561970E+02    0.94575E-03   -0.35652E-03 11024   0.364E-01    0.335E-01
DAV:   6    -0.597019271761E+02   -0.17098E-03   -0.39314E-04  9676   0.124E-01    0.140E-01
DAV:   7    -0.597019169151E+02    0.10261E-04   -0.15615E-04 11068   0.550E-02    0.336E-02
DAV:   8    -0.597019265763E+02   -0.96612E-05   -0.93269E-06  9968   0.210E-02    0.293E-02
DAV:   9    -0.597019281996E+02   -0.16233E-05   -0.35267E-06  9098   0.147E-02    0.131E-02
DAV:  10    -0.597019287173E+02   -0.51778E-06   -0.12597E-06  5952   0.814E-03
   1 F= -.59701929E+02 E0= -.59693690E+02  d E =-.164771E-01
  in kB      89.64484    89.64484    86.70557     0.00000    -0.00000     0.00000
  external pressure =       88.67 kB  Pullay stress =        0.00 kB

Sr at 9 GPa, as DFT relaxed it:
Im-3m; a 4.165, b 4.165, c 4.165, α 90.0, β 90.0, γ 90.0
Sr 2a 0.000 0.000 0.000
Sr has 14 neighbours at 3.61–4.16 Å.

VASP's OSZICAR for Sr at 9 GPa, and the stress from its OUTCAR, to which the script adds a correction for the finite basis (the Pulay stress):
       N       E                     dE             d eps       ncg     rms          rms(c)
DAV:   1    -0.191460641655E+02   -0.19146E+02   -0.41251E-01  3584   0.209E+00    0.236E+01
DAV:   2    -0.191432385085E+02    0.28257E-02   -0.80269E-03  5120   0.341E-01    0.135E+01
DAV:   3    -0.191432674263E+02   -0.28918E-04   -0.17274E-02  3776   0.422E-01    0.177E+00
DAV:   4    -0.191430205642E+02    0.24686E-03   -0.67681E-03  3648   0.270E-01    0.355E+00
DAV:   5    -0.191428023918E+02    0.21817E-03   -0.12901E-03  3808   0.118E-01    0.171E-01
DAV:   6    -0.191428024275E+02   -0.35663E-07   -0.17145E-05  4960   0.142E-02    0.106E-01
DAV:   7    -0.191428026155E+02   -0.18800E-06   -0.90607E-07  3936   0.315E-03
   1 F= -.19142803E+02 E0= -.19141310E+02  d E =-.298604E-02
  in kB      92.25932    92.25932    92.25932     0.00000    -0.00000     0.00000
  external pressure =       92.26 kB  Pullay stress =        0.00 kB
